# Thermoelectric transport: MgHg2B12O21, polymorph S8

The nominal charges in MgHg2B12O21 are Mg +2, Hg +2, B +3 and O -2.

Seebeck coefficient from the bands alone at 300 K, by net doping, for S8 with a gap of 5.78 eV, in μV/K (VASP, r²SCAN without spin–orbit coupling; BoltzTraP2; ± is the largest change with a tenth of the k-points left out)
| State | Carriers | 10¹⁸ per cm³ | 10¹⁹ | 10²⁰ | 10¹⁹, with the rate following the density of states |
| --- | --- | --- | --- | --- | --- |
| S8 | holes (too heavy for band transport) | +731 | +532 ± 1 | +333 | +520 |
| S8 | electrons | −493 | −298 ± 1 | −126 | −241 |

No power factor or zT
Neither is given for holes and electrons, since their scattering wasn't calculated.
